# A search for the first reaction for S248: BaZn3Au5

Its self-consistent runs, the preliminary ones and those for corrections included. Energies and band edges depend on the cutoff and k-points, and different programs and functionals share no zero
| Program | Functional | Cutoff (eV) | Cell | Å³/atom | k-points | Energy (eV) | Pressure (GPa) | Largest force (eV/Å) |
| --- | --- | --- | --- | --- | --- | --- | --- | --- |
| VASP | r2scan+rvv10 (spin) | 500 | Ba1Au5 | 22.369 | 12 | −277.19174 |  | 0.0000 |
| VASP | r2scan+rvv10 | 600 | Ba1Au5 | 21.935 | 12 | −277.13868 | −0.025 | 0.0000 |
| VASP | r2scan+rvv10 (spin) | 500 | Ba1Au5 | 21.935 | 28 | −277.26951 |  | 0.0000 |
| VASP | r2scan+rvv10 | 500 | Ba1Au5 | 21.935 | 28 | −277.26951 |  | 0.0000 |
| VASP | r2scan+rvv10 | 600 | Ba1Au5 | 21.935 | 40 | −277.28223 | −0.269 | 0.0000 |
| VASP | r2scan+rvv10 (spin) | 500 | Zn1Au1 | 15.577 | 14 | −58.32017 |  | 0.0000 |
| VASP | r2scan+rvv10 | 600 | Zn1Au1 | 15.433 | 35 | −58.35325 | 0.055 | 0.0000 |
| VASP | r2scan+rvv10 (spin) | 500 | Zn1Au1 | 15.433 | 60 | −58.35395 |  | 0.0000 |
| VASP | r2scan+rvv10 | 500 | Zn1Au1 | 15.433 | 60 | −58.35395 |  | 0.0000 |
| VASP | r2scan+rvv10 | 600 | Zn1Au1 | 15.433 | 140 | −58.36257 | −0.174 | 0.0000 |
| VASP | r2scan+rvv10 (spin) | 500 | Ba4Zn6Au12 | 21.672 | 4 | −765.67166 |  | 0.1081 |
| VASP | r2scan+rvv10 | 600 | Ba4Zn6Au12 | 21.221 | 4 | −765.83965 | 0.012 | 0.0031 |
| VASP | r2scan+rvv10 (spin) | 500 | Ba4Zn6Au12 | 21.221 | 13 | −765.90742 |  | 0.0689 |
| VASP | r2scan+rvv10 | 500 | Ba4Zn6Au12 | 21.221 | 13 | −765.90742 |  | 0.0697 |
| VASP | r2scan+rvv10 | 600 | Ba4Zn6Au12 | 21.221 | 19 | −765.96996 | 0.202 | 0.0918 |
| VASP | r2scan+rvv10 (spin) | 500 | Zn4Au4 | 15.946 | 8 | −233.58791 |  | 0.0429 |
| VASP | r2scan+rvv10 | 600 | Zn4Au4 | 15.707 | 8 | −233.61884 | −0.235 | 0.0002 |
| VASP | r2scan+rvv10 (spin) | 500 | Zn4Au4 | 15.707 | 22 | −233.46932 |  | 0.0358 |
| VASP | r2scan+rvv10 | 500 | Zn4Au4 | 15.707 | 22 | −233.46933 |  | 0.0354 |
| VASP | r2scan+rvv10 | 600 | Zn4Au4 | 15.707 | 35 | −233.53748 | −0.371 | 0.0177 |
| VASP | r2scan+rvv10 (spin) | 500 | Ba2Zn8Au18 | 19.037 | 4 | −1022.26378 |  | 0.1677 |
| VASP | r2scan+rvv10 | 600 | Ba2Zn8Au18 | 18.735 | 5 | −1021.27742 | 0.036 | 0.0053 |
| VASP | r2scan+rvv10 (spin) | 500 | Ba2Zn8Au18 | 18.735 | 12 | −1021.47878 |  | 0.0631 |
| VASP | r2scan+rvv10 | 500 | Ba2Zn8Au18 | 18.735 | 12 | −1021.47877 |  | 0.0563 |
| VASP | r2scan+rvv10 | 600 | Ba2Zn8Au18 | 18.735 | 18 | −1021.45852 | −0.054 | 0.0304 |
| VASP | r2scan+rvv10 (spin) | 500 | Au6Ba2Zn4 | 21.737 | 8 | −391.97464 |  | 0.0688 |
| VASP | r2scan+rvv10 | 600 | Au6Ba2Zn4 | 21.248 | 12 | −391.90187 | 0.041 | 0.0066 |
| VASP | r2scan+rvv10 (spin) | 500 | Au6Ba2Zn4 | 21.248 | 24 | −391.88364 |  | 0.0556 |
| VASP | r2scan+rvv10 | 500 | Au6Ba2Zn4 | 21.248 | 24 | −391.88364 |  | 0.0561 |
| VASP | r2scan+rvv10 | 600 | Au6Ba2Zn4 | 21.248 | 42 | −391.92388 | 0.097 | 0.0581 |
| VASP | r2scan+rvv10 (spin) | 500 | Ba8Zn4O12 | 17.399 | 6 | −382.39404 |  | 0.0990 |
| VASP | r2scan+rvv10 | 600 | Ba8Zn4O12 | 17.186 | 6 | −382.40817 | −0.005 | 0.0104 |
| VASP | r2scan+rvv10 | 600 | Ba8Zn4O12 | 17.186 | 22 | −382.41396 | −0.021 | 0.0098 |
